# More states and competing phases in DFT: Cs2SrRhCl7

DFT here is VASP in r²SCAN+rVV10.

Cs3RhCl6, as DFT relaxed it:
P21/c; a 13.408, b 7.825, c 12.412, α 90.0, β 106.7, γ 90.0
Cs 4e 0.604 0.515 0.369
Cs 4e 0.808 0.434 0.762
Cs 4e 0.823 0.942 0.612
Rh 2d 0.500 0.500 0.000
Rh 2a 0.000 0.500 0.500
Cl 4e 0.407 0.229 0.390
Cl 4e 0.391 0.705 0.885
Cl 4e 0.001 0.128 0.829
Cl 4e 0.858 0.175 0.005
Cl 4e 0.877 0.799 0.899
Cl 4e 0.609 0.990 0.380
Cs has 7 to 11 Cl at 3.30–4.11 Å; Rh has 6 Cl at 2.35–2.38 Å.

The relaxation of Cs3RhCl6 on the coarser k-mesh, printed by the script:
step   energy/eV  volume/Å³  force/(eV/Å)  pressure/GPa  cycles
   1  -616.97346   1292.125        0.0489        -0.569      10
   2  -617.04461   1266.448        0.0461         -0.21      10
   3  -617.06547   1247.131        0.0168         0.078      10

VASP's OSZICAR for Cs3RhCl6, on the final 3×2×2 k-mesh:
       N       E                     dE             d eps       ncg     rms          rms(c)
DAV:   1    -0.617083392668E+03   -0.61708E+03   -0.95670E+00  4425   0.906E+00    0.640E+00
DAV:   2    -0.617082167173E+03    0.12255E-02   -0.34949E-01  5760   0.319E+00    0.404E+00
DAV:   3    -0.617090818828E+03   -0.86517E-02   -0.12947E-01  5265   0.164E+00    0.134E+00
DAV:   4    -0.617081764874E+03    0.90540E-02   -0.31555E-02  5475   0.102E+00    0.430E-01
DAV:   5    -0.617082268627E+03   -0.50375E-03   -0.58634E-03  4920   0.181E-01    0.443E-01
DAV:   6    -0.617082369036E+03   -0.10041E-03   -0.55126E-04  5565   0.632E-02    0.305E-01
DAV:   7    -0.617082451978E+03   -0.82943E-04   -0.72460E-05  4140   0.280E-02    0.758E-02
DAV:   8    -0.617082431551E+03    0.20427E-04   -0.77527E-06  2880   0.129E-02    0.540E-02
DAV:   9    -0.617082425316E+03    0.62347E-05   -0.58881E-06  2460   0.113E-02
   1 F= -.61708243E+03 E0= -.61708243E+03  d E =-.434245E-18

CsSrCl3, as DFT relaxed it:
Pnma; a 7.955, b 11.181, c 7.800, α 90.0, β 90.0, γ 90.0
Cs 4c 0.452 0.250 0.011
Sr 4a 0.000 0.000 0.000
Cl 8d 0.207 0.036 0.295
Cl 4c 0.513 0.250 0.568
Cs has 8 Cl at 3.49–3.83 Å; Sr has 6 Cl at 2.85–2.86 Å.

The relaxation of CsSrCl3 on the coarser k-mesh, printed by the script:
step   energy/eV  volume/Å³  force/(eV/Å)  pressure/GPa  cycles
   1  -305.59326    715.488        0.0241        -0.622       9
   2  -305.63536    701.274        0.0239        -0.184      12
   3  -305.64276    693.771        0.0101         0.058      13

VASP's OSZICAR for CsSrCl3, on the final 3×3×2 k-mesh:
       N       E                     dE             d eps       ncg     rms          rms(c)
DAV:   1    -0.305695541684E+03   -0.30570E+03   -0.45657E+00  1772   0.840E+00    0.243E+01
DAV:   2    -0.305662263853E+03    0.33278E-01   -0.19682E-01  2320   0.209E+00    0.130E+01
DAV:   3    -0.305648177876E+03    0.14086E-01   -0.16361E-01  1980   0.127E+00    0.144E+00
DAV:   4    -0.305646595407E+03    0.15825E-02   -0.21202E-02  2176   0.510E-01    0.130E+00
DAV:   5    -0.305646880392E+03   -0.28498E-03   -0.15832E-03  2320   0.137E-01    0.142E-01
DAV:   6    -0.305646891517E+03   -0.11125E-04   -0.97043E-05  2264   0.390E-02    0.195E-01
DAV:   7    -0.305646913455E+03   -0.21938E-04   -0.26433E-05  1916   0.182E-02    0.160E-02
DAV:   8    -0.305646909204E+03    0.42506E-05   -0.24612E-06  1192   0.580E-03
   1 F= -.30564691E+03 E0= -.30564691E+03  d E =-.468563E-28

Cs4SrCl6, as DFT relaxed it:
R-3c; a 13.049, b 13.049, c 16.645, α 90.0, β 90.0, γ 120.0
Cs 18e 0.667 0.703 0.083
Cs 6a 0.333 0.667 0.917
Sr 6b 0.000 0.000 0.000
Cl 36f 0.307 0.831 0.267
Cs has 6 or 8 Cl at 3.41–3.66 Å; Sr has 6 Cl at 2.87 Å.

The relaxation of Cs4SrCl6 on the coarser k-mesh, printed by the script:
step   energy/eV  volume/Å³  force/(eV/Å)  pressure/GPa  cycles
   1  -372.44338    856.485        0.0263        -0.544       9
   2  -372.49461    839.468        0.0278        -0.267      12
   3  -372.52038    818.233        0.0057         0.066      12

VASP's OSZICAR for Cs4SrCl6, on the final 3×3×3 k-mesh:
       N       E                     dE             d eps       ncg     rms          rms(c)
DAV:   1    -0.372554620086E+03   -0.37255E+03   -0.46894E+00  1635   0.785E+00    0.180E+01
DAV:   2    -0.372531662703E+03    0.22957E-01   -0.17096E-01  1965   0.178E+00    0.994E+00
DAV:   3    -0.372520784771E+03    0.10878E-01   -0.11482E-01  1710   0.977E-01    0.138E+00
DAV:   4    -0.372520529974E+03    0.25480E-03   -0.18337E-02  1845   0.464E-01    0.144E+00
DAV:   5    -0.372520627770E+03   -0.97796E-04   -0.17470E-03  2040   0.131E-01    0.434E-01
DAV:   6    -0.372520653468E+03   -0.25698E-04   -0.86936E-05  1905   0.296E-02    0.306E-01
DAV:   7    -0.372520672917E+03   -0.19448E-04   -0.45739E-05  1845   0.197E-02    0.310E-02
DAV:   8    -0.372520669669E+03    0.32475E-05   -0.43196E-06  1140   0.730E-03
   1 F= -.37252067E+03 E0= -.37252067E+03  d E =-.224324E-28

CsCl, as DFT relaxed it:
Pm-3m; a 4.085, b 4.085, c 4.085, α 90.0, β 90.0, γ 90.0
Cs 1a 0.000 0.000 0.000
Cl 1b 0.500 0.500 0.500
Cs has 8 Cl at 3.54 Å.

The relaxation of CsCl on the coarser k-mesh, printed by the script:
step  energy/eV  volume/Å³  force/(eV/Å)  pressure/GPa  cycles
   1  -36.63282     71.138             0        -0.738       6
   2  -36.63814     69.725             0        -0.378      11
   3  -36.64001     68.144             0         0.084      11

VASP's OSZICAR for CsCl, on the final 6×6×6 k-mesh:
       N       E                     dE             d eps       ncg     rms          rms(c)
DAV:   1    -0.366392845133E+02   -0.36639E+02   -0.39684E-01  1312   0.259E+00    0.147E+00
DAV:   2    -0.366399583766E+02   -0.67386E-03   -0.67463E-03  1824   0.420E-01    0.980E-01
DAV:   3    -0.366402564879E+02   -0.29811E-03   -0.11122E-03  1552   0.120E-01    0.171E-01
DAV:   4    -0.366402760508E+02   -0.19563E-04   -0.61549E-05  1472   0.338E-02    0.844E-02
DAV:   5    -0.366402853504E+02   -0.92996E-05   -0.81072E-06  1776   0.110E-02    0.195E-02
DAV:   6    -0.366402859172E+02   -0.56683E-06   -0.98026E-07  1504   0.319E-03
   1 F= -.36640286E+02 E0= -.36640286E+02  d E =-.365901E-19
